# Optical properties: CaCu5P4O16, polymorph S29

The nominal charges in CaCu5P4O16 are Ca +2, Cu +2, P +5 and O -2.

Optical properties of CaCu5P4O16 in polymorph S29
Structure: S29 (P-1), 52 atoms
Spins: collinear, with opposed sublattices, the lowest order found in this cell; U − J: Cu 3.3 eV, as calculated in VASP for this composition, chosen within the range tried to match HSE06's moment
Method: independent electrons in r²SCAN+rVV10+U, shifted by 1.19 eV to HSE06's gap
Left out: excitons, local fields (not in the ±; a field response has them), transitions that need a phonon, spin–orbit coupling in the spectrum, bands over 25 eV up, transitions within an open shell
Not converged: absorption just above the edge, and so its onset and a film's efficiency
Not in the ±: the shift gives a least direct gap of 3.93 eV, above HSE06's own 3.85 at its few points (S29 (P-1))


VASP, diagonal of the static dielectric tensor before the shift (principal values and birefringence use the whole tensor)
     E(ev)        X           Y           Z
    0.000000    3.211597    3.296445    3.171007

VASP, HSE06's levels at the band edges (eV)
 spin component 2
 k-point     3 :       0.0000    0.5000    0.0000
  band No.  band energies     occupation
    221       2.8728      1.00000
    222       2.8978      1.00000
    223       6.7491      0.00000
    224       6.8237      0.00000
 spin component 1
 k-point     4 :       0.3333    0.5000    0.0000
  band No.  band energies     occupation
    219       2.5349      1.00000
    220       2.5802      1.00000
    221       6.6733      0.00000
    222       6.7005      0.00000

Direct transitions in r²SCAN+rVV10+U, with oscillator strengths f along x, y, z
lowest: 2.736 eV at (0, 0.333, 0) in spin 2, (O p 71% and Cu d 27%) → (Cu d 80% and O p 15%), f = 0.0001, 0.0012, 0.0315
lowest with f ≥ 0.05: 2.909 eV at (0, 0.5, 0) in spin 2, (O p 74% and Cu d 24%) → (Cu d 80% and O p 15%), f = 0.0057, 0.0787, 0.0347

First and highest prominent peaks of the mean ε₂ below 14 eV
4.44 eV: 1.40, O p → Cu d 60% and Cu d → Cu d 19%
12.94 eV: 3.20, O p → O p 18% and Cu d → O p 11%

Gap within each spin, in r²SCAN+U and in HSE06, both at 500 eV on a 3×2×1 mesh plus the band edges' points, with no rVV10 (eV)
spin 1: 2.80, 4.00
spin 2: 2.73, 3.85

Colour of daylight after 10 µm (CIELAB)
after the shift: L* 100, a* 0, b* 0
with no shift: L* 100, a* -18, b* 38

Values (± is the change between k-meshes, and at least the last digit; the spectrum's two meshes share their count along a₃)
Gap in r²SCAN+rVV10+U (eV): 2.58
Gap in HSE06 (eV): 3.78 ± 0.03
Least direct gap after the shift (eV): 3.93 ± 0.03
Mean electronic permittivity after the shift: 2.97 ± 0.01
Most that the missing bands could add to it, by the sum rule: 1.02
Mean permittivity with no shift: 3.23
Mean index at 589 nm: 1.755 ± 0.002
Birefringence at 589 nm without local fields: 0.047 ± 0.001
Abbe number: 28 ± 1
Energy at which absorption first reaches 1 per µm (eV): 3.95 ± 0.03
Absorption 0.5 eV above the least direct gap (1/µm): 16.7 ± 0.3
Ideal solar efficiency of a 500 nm film (%): 0.0 ± 0.1
Solar limit of a perfect absorber with the same gap (%): 0.3 ± 0.1



Wall time and hardware
r²SCAN+rVV10+U, self-consistent (for the spectrum), in VASP at 600 eV, 52 atoms of S29 (P-1), 5 k-points, 272 bands: 1655 s on 16 CPU cores (AMD EPYC)
r²SCAN+rVV10+U, dielectric function at the held density (for the spectrum), in VASP at 600 eV, 52 atoms of S29 (P-1), 4 k-points, 400 bands: 680 s on 16 CPU cores (AMD EPYC)
r²SCAN+rVV10+U, dielectric function at the held density (for the spectrum), in VASP at 600 eV, 52 atoms of S29 (P-1), 7 k-points, 400 bands: 1178 s on 16 CPU cores (AMD EPYC)
r²SCAN+rVV10+U, dipoles at single k-points at the held density (for the spectrum), in VASP at 600 eV, 52 atoms of S29 (P-1), 4 k-points, 288 bands: 911 s on 16 CPU cores (AMD EPYC)
r²SCAN+U, self-consistent (for HSE06's gap), in VASP at 500 eV, 52 atoms of S29 (P-1), 4 k-points, 272 bands: 339 s on 16 CPU cores (AMD EPYC)
r²SCAN+U, continued with the band edges' points (for HSE06's gap), in VASP at 500 eV, 52 atoms of S29 (P-1), 5 k-points, 272 bands: 208 s on 16 CPU cores (AMD EPYC)
HSE06, self-consistent from converged r²SCAN+U orbitals (for HSE06's gap), in VASP at 500 eV, 52 atoms of S29 (P-1), 5 k-points, 240 bands: 4691 s on 16 CPU cores (AMD EPYC)
r²SCAN+U, self-consistent (for the error bar of HSE06's gap), in VASP at 500 eV, 52 atoms of S29 (P-1), 4 k-points, 269 bands: 378 s on 16 CPU cores (AMD EPYC)
r²SCAN+U, continued with the band edges' points (for the error bar of HSE06's gap), in VASP at 500 eV, 52 atoms of S29 (P-1), 5 k-points, 272 bands: 317 s on 16 CPU cores (AMD EPYC)
HSE06, self-consistent from converged r²SCAN+U orbitals (for the error bar of HSE06's gap), in VASP at 500 eV, 52 atoms of S29 (P-1), 5 k-points, 240 bands: 3100 s on 16 CPU cores (AMD EPYC)

Further known sources of error: the limited number of empty bands; the mesh of k-points or wave vectors.
